# The study of a defect in HSE06 for S1: Ca2Sn5I2O6

Its self-consistent runs, the preliminary ones and those for corrections included. Energies and band edges depend on the cutoff and k-points, and different programs and functionals share no zero. A gap that is reported also takes in k-points off these meshes
| Program | Functional | Cutoff (eV) | Cell | Å³/atom | k-points | Energy (eV) | Band edges on its mesh (eV) | Pressure (GPa) | Largest force (eV/Å) |
| --- | --- | --- | --- | --- | --- | --- | --- | --- | --- |
| Our DFT code | r2scan+rvv10 | 500 | Ca4Sn10O12I4 | 23.556 | 10 | −104594.59546 | 6.0333 7.9902 | −0.205 | 0.0683 |
| Our DFT code | r2scan+rvv10 | 500 | Ca4Sn10O12I4 | 23.397 | 10 | −104594.60013 | 6.1295 8.0680 | 0.000 | 0.0010 |
| Our DFT code | r2scan+rvv10 | 500 | Ca4Sn10O12I4 | 23.397 | 31 | −104594.60090 | 6.1194 8.0681 | −0.001 | 0.0025 |
| Our DFT code | r2scan (the frozen core as stored) | 500 | Ca4Sn10O12I4 | 23.397 | 10 | −104628.61972 | 6.1454 8.1205 | 0.847 | 0.0213 |
| Our DFT code | r2scan (the frozen core as stored) | 500 | Ca4Sn10O12I4 | 23.397 | 31 | −104628.62049 | 6.1355 8.1206 | 0.846 | 0.0207 |
| Our DFT code | r2scan (the frozen core as stored) | 500 | Ca4Sn10O12I4 | 23.397 | 31 | −104628.62049 | 6.1355 8.1206 |  |  |
| Our DFT code | hse06 (the frozen core as stored) | 500 | Ca4Sn10O12I4 | 23.397 | 6 | −104448.19330 | 5.8676 8.2689 |  |  |
| Our DFT code | r2scan (the frozen core as stored) | 500 | Ca4Sn10O12I4 | 23.397 | 19 | −104628.62039 | 6.1355 8.1206 | 0.846 | 0.0208 |
| VASP | r2scan | 420 | Ca4Sn10O12I4 | 23.397 | 19 | −497.35549 |  | 0.376 | 0.1393 |
| VASP | r2scan+rvv10 | 420 | Ca4Sn10O12I4 | 23.397 | 19 | −489.20980 |  | −0.397 | 0.1567 |
| Our DFT code | r2scan | 500 | Ca4Sn10O12I4 | 23.397 | 10 | −104628.65243 | 6.1460 8.1200 | 0.843 | 0.0223 |
| Our DFT code | r2scan | 500 | Ca4Sn10O12I4 | 23.397 | 31 | −104628.65320 | 6.1361 8.1201 | 0.842 | 0.0218 |
| Our DFT code | r2scan | 500 | Ca4Sn10O12I4 | 23.397 | 10 | −104628.65243 | 6.1460 8.1200 |  |  |
| Our DFT code | r2scan | 500 | Ca4Sn10O12I4 | 23.397 | 19 | −104628.65311 | 6.1361 8.1201 |  |  |

Its other runs
| Program | Run | Functional | Cutoff or basis | Atoms | k-mesh | Charge | Energy (eV) | Levels round the gap (eV) |
| --- | --- | --- | --- | --- | --- | --- | --- | --- |
| VASP | supercell | pbesol | 300 eV | 60 | one point |  | −338.85863 | 2.369 2.459 4.438 4.452 |
| VASP | supercell | pbesol | 300 eV | 60 | one point | +1 | −346.40205 | 2.488 2.584 4.582 4.606 |
| VASP | supercell | pbesol | 300 eV | 60 | one point | +1 | −346.37455 | 2.519 2.626 4.527 4.646 |
| VASP | supercell | pbesol | 300 eV | 60 | one point | +1 | −347.03213 | 2.520 2.604 4.557 4.582 |
| VASP | supercell | pbesol | 300 eV | 60 | one point | -1 | −338.68790 | 2.667 3.510 4.399 4.696 |
| VASP | supercell | pbesol | 300 eV | 60 | one point | -1 | −338.69023 | 2.662 3.522 4.409 4.705 |
| VASP | supercell | pbesol | 300 eV | 60 | one point | -1 | −338.68836 | 2.664 3.506 4.417 4.712 |
| VASP | supercell | pbesol | 300 eV | 60 | one point | -1 | −338.68891 | 2.662 3.521 4.412 4.711 |
| VASP | supercell | pbesol | 300 eV | 60 | one point | -1 | −338.34492 | 2.626 4.029 4.397 4.661 |
| VASP | supercell | pbesol | 300 eV | 60 | one point | -3 | −330.57764 | 3.306 3.353 4.761 4.799 |
| VASP | supercell | pbesol | 300 eV | 60 | one point | -3 | −330.57838 | 3.306 3.355 4.758 4.796 |
| VASP | supercell | pbesol | 300 eV | 60 | one point | -3 | −330.57725 | 3.307 3.357 4.757 4.795 |
| VASP | supercell | pbesol | 300 eV | 60 | one point | -3 | −330.57850 | 3.303 3.353 4.756 4.799 |
| VASP | supercell | pbesol | 300 eV | 60 | one point | -3 | −330.58033 | 3.303 3.353 4.756 4.801 |
| VASP | supercell | pbesol | 300 eV | 60 | one point | -2 | −334.32770 | 3.446 3.963 4.560 4.821; 2.601 3.449 4.318 4.684 |
| VASP | supercell | pbesol | 300 eV | 60 | one point | -2 | −334.32852 | 3.436 3.957 4.550 4.829; 2.609 3.438 4.311 4.678 |
| VASP | supercell | pbesol | 300 eV | 60 | one point |  | −342.68766 | 2.581 4.143 4.501 4.747; 2.477 2.608 4.482 4.509 |
| VASP | supercell | pbesol | 300 eV | 60 | one point |  | −342.63175 | 2.571 4.225 4.470 4.688; 2.500 2.598 4.482 4.491 |
| VASP | supercell | pbesol | 300 eV | 60 | one point |  | −342.68753 | 2.583 4.151 4.506 4.749; 2.478 2.610 4.487 4.513 |
| VASP | supercell | r2scan+rvv10 | 420 eV | 60 | one point |  | −978.57149 | 3.175 3.266 5.468 5.479 |
| VASP | supercell | r2scan+rvv10 | 420 eV | 60 | one point | +1 | −1007.36612 | 3.354 3.438 5.612 5.672 |
| VASP | supercell | r2scan+rvv10 | 420 eV | 60 | one point | -1 | −996.91503 | 3.511 4.378 5.404 5.760 |
| VASP | supercell | r2scan+rvv10 | 420 eV | 60 | one point |  | −1002.13408 | 3.406 4.931 5.545 5.825; 3.301 3.440 5.545 5.598 |
